# Searches of neighbouring compositions: Sr6Eu3Mn2CoCl24

DFT here is VASP in r²SCAN+rVV10. “The potential” is a learned interatomic potential.

Sr2EuCl6, as DFT relaxed it:
C2/m; a 6.930, b 6.930, c 31.379, α 90.0, β 96.3, γ 90.0
Sr 4i 0.722 0.000 0.444
Sr 4i 0.167 0.000 0.333
Sr 4i 0.612 0.000 0.221
Eu 4i 0.056 0.000 0.110
Eu 2b 0.500 0.000 0.000
Cl 8j 0.445 0.750 0.388
Cl 8j 0.389 0.250 0.277
Cl 4h 0.500 0.250 0.500
Cl 8j 0.667 0.750 0.835
Cl 8j 0.278 0.250 0.055
Sr has 8 Cl at 3.00–3.01 Å; Eu has 8 Cl at 2.99 Å.

The relaxation of Sr2EuCl6 on the coarser k-mesh, printed by the script:
step   energy/eV  volume/Å³  force/(eV/Å)  pressure/GPa  cycles
   1  -414.82241      745.9        0.0316         0.232      29
   2  -414.80179    760.918        0.0395        -0.488      16
   3  -414.82704    748.945        0.0062         0.054      33

VASP's OSZICAR for Sr2EuCl6, on the final 5×5×1 k-mesh:
       N       E                     dE             d eps       ncg     rms          rms(c)
DAV:   1     0.284401251955E+04    0.28440E+04   -0.10558E+05  5920   0.161E+03
DAV:   2     0.109076795643E+03   -0.27349E+04   -0.24628E+04  7044   0.404E+02
DAV:   3    -0.437472378999E+03   -0.54655E+03   -0.53218E+03  6880   0.194E+02
DAV:   4    -0.480694262724E+03   -0.43222E+02   -0.42956E+02  9864   0.668E+01
DAV:   5    -0.481566672504E+03   -0.87241E+00   -0.86948E+00  9944   0.118E+01
DAV:   6    -0.481640502072E+03   -0.73830E-01   -0.73753E-01 11512   0.179E+00    0.624E+01
DAV:   7    -0.416551995608E+03    0.65089E+02   -0.18288E+01  7448   0.145E+01    0.401E+01
DAV:   8    -0.415188244153E+03    0.13638E+01   -0.74844E+00  8384   0.851E+00    0.319E+01
DAV:   9    -0.414971603486E+03    0.21664E+00   -0.19602E+00  9384   0.376E+00    0.292E+01
DAV:  10    -0.414837964436E+03    0.13364E+00   -0.51474E-01  8816   0.206E+00    0.216E+01
DAV:  11    -0.414785697366E+03    0.52267E-01   -0.21513E+00  7776   0.465E+00    0.220E+01
DAV:  12    -0.414810498325E+03   -0.24801E-01   -0.37861E-01  9292   0.220E+00    0.704E+00
DAV:  13    -0.414844075877E+03   -0.33578E-01   -0.88840E-02  9296   0.109E+00    0.684E+00
DAV:  14    -0.414839427418E+03    0.46485E-02   -0.57745E-02  9996   0.902E-01    0.319E+00
DAV:  15    -0.414834860936E+03    0.45665E-02   -0.27236E-02  9448   0.528E-01    0.192E+00
DAV:  16    -0.414833267752E+03    0.15932E-02   -0.22503E-02  8956   0.435E-01    0.119E+00
DAV:  17    -0.414832751550E+03    0.51620E-03   -0.62499E-03  9312   0.339E-01    0.420E-01
DAV:  18    -0.414832904283E+03   -0.15273E-03   -0.50923E-03  9664   0.198E-01    0.381E-01
DAV:  19    -0.414833044867E+03   -0.14058E-03   -0.17754E-03 11200   0.917E-02    0.360E-01
DAV:  20    -0.414832912590E+03    0.13228E-03   -0.68647E-04  8840   0.945E-02    0.228E-01
DAV:  21    -0.414832502641E+03    0.40995E-03   -0.49206E-04  8680   0.207E-01    0.143E-01
DAV:  22    -0.414832477255E+03    0.25386E-04   -0.52922E-04  8912   0.708E-02    0.104E-01
DAV:  23    -0.414832449658E+03    0.27597E-04   -0.19572E-04  9488   0.414E-02    0.785E-02
DAV:  24    -0.414832374163E+03    0.75495E-04   -0.67724E-05  6600   0.601E-02    0.409E-02
DAV:  25    -0.414832327817E+03    0.46345E-04   -0.85884E-05  7664   0.548E-02    0.301E-02
DAV:  26    -0.414832316924E+03    0.10893E-04   -0.11562E-04  7824   0.390E-02    0.366E-02
DAV:  27    -0.414832314521E+03    0.24037E-05   -0.53980E-05  8024   0.317E-02
   1 F= -.41483231E+03 E0= -.41483231E+03  d E =-.184451E-17  mag=    21.0000

SrEuCl4, as DFT relaxed it:
P21; a 4.893, b 4.893, c 27.684, α 90.0, β 90.0, γ 90.0
Sr 2a 0.249 0.000 0.811
Sr 2a 0.750 0.501 0.937
Eu 2a 0.749 0.499 0.686
Eu 2a 0.750 0.498 0.438
Cl 2a 0.750 0.998 0.500
Cl 2a 0.249 0.498 0.624
Cl 2a 0.749 0.999 0.748
Cl 2a 0.249 0.500 0.748
Cl 2a 0.750 0.999 0.624
Cl 2a 0.750 0.001 0.000
Cl 2a 0.251 0.500 0.126
Cl 2a 0.751 0.000 0.126
Sr has 8 Cl at 3.00 Å; Eu has 8 Cl at 2.99 Å.

The relaxation of SrEuCl4 on the coarser k-mesh, printed by the script:
step   energy/eV  volume/Å³  force/(eV/Å)  pressure/GPa  cycles
   1   -394.1117    662.139        0.0386         0.093      33
   2  -394.08259     675.47        0.0445        -0.676      18
   3  -394.11399    662.877        0.0032         0.053      29

VASP's OSZICAR for SrEuCl4, on the final 5×5×1 k-mesh:
       N       E                     dE             d eps       ncg     rms          rms(c)
DAV:   1     0.272037452084E+04    0.27204E+04   -0.97488E+04  5688   0.163E+03
DAV:   2     0.186910217346E+03   -0.25335E+04   -0.22506E+04  6576   0.413E+02
DAV:   3    -0.389751157808E+03   -0.57666E+03   -0.55186E+03  6510   0.209E+02
DAV:   4    -0.443856911509E+03   -0.54106E+02   -0.53642E+02  9432   0.773E+01
DAV:   5    -0.445116908124E+03   -0.12600E+01   -0.12536E+01  9592   0.158E+01
DAV:   6    -0.445218340178E+03   -0.10143E+00   -0.10130E+00 11216   0.234E+00    0.708E+01
DAV:   7    -0.394381281154E+03    0.50837E+02   -0.19102E+01  7594   0.161E+01    0.448E+01
DAV:   8    -0.394245421403E+03    0.13586E+00   -0.75476E+00  8288   0.942E+00    0.368E+01
DAV:   9    -0.394187435988E+03    0.57985E-01   -0.18380E+00  8984   0.350E+00    0.345E+01
DAV:  10    -0.394110969684E+03    0.76466E-01   -0.41535E-01  8892   0.170E+00    0.287E+01
DAV:  11    -0.394062985699E+03    0.47984E-01   -0.20900E+00  7568   0.500E+00    0.358E+01
DAV:  12    -0.394081228548E+03   -0.18243E-01   -0.36984E-01  8680   0.218E+00    0.116E+01
DAV:  13    -0.394120470599E+03   -0.39242E-01   -0.11531E-01  8552   0.127E+00    0.853E+00
DAV:  14    -0.394125669449E+03   -0.51989E-02   -0.81713E-02  9768   0.118E+00    0.388E+00
DAV:  15    -0.394119558462E+03    0.61110E-02   -0.46222E-02  9264   0.830E-01    0.240E+00
DAV:  16    -0.394119138644E+03    0.41982E-03   -0.16922E-02  9400   0.468E-01    0.156E+00
DAV:  17    -0.394119182607E+03   -0.43963E-04   -0.73706E-03  9912   0.427E-01    0.630E-01
DAV:  18    -0.394119708012E+03   -0.52541E-03   -0.59447E-03  8928   0.227E-01    0.487E-01
DAV:  19    -0.394119957119E+03   -0.24911E-03   -0.29668E-03 10944   0.138E-01    0.475E-01
DAV:  20    -0.394119967957E+03   -0.10838E-04   -0.16902E-03  8800   0.136E-01    0.330E-01
DAV:  21    -0.394119560850E+03    0.40711E-03   -0.11507E-03  8952   0.295E-01    0.110E-01
DAV:  22    -0.394119575503E+03   -0.14653E-04   -0.11621E-03  8944   0.102E-01    0.824E-02
DAV:  23    -0.394119615411E+03   -0.39908E-04   -0.69057E-04  8928   0.691E-02    0.555E-02
DAV:  24    -0.394119620767E+03   -0.53563E-05   -0.37907E-04  7144   0.492E-02    0.447E-02
DAV:  25    -0.394119597260E+03    0.23507E-04   -0.26180E-04  6752   0.665E-02    0.302E-02
DAV:  26    -0.394119562385E+03    0.34875E-04   -0.20502E-04  7248   0.765E-02    0.264E-02
DAV:  27    -0.394119558022E+03    0.43637E-05   -0.18356E-04  7680   0.601E-02    0.251E-02
DAV:  28    -0.394119569876E+03   -0.11855E-04   -0.17227E-04  7936   0.352E-02    0.258E-02
DAV:  29    -0.394119573673E+03   -0.37967E-05   -0.66207E-05  5152   0.309E-02
   1 F= -.39411957E+03 E0= -.39411957E+03  d E =-.206223E-33  mag=    28.0000

Sr2MnCl6, as DFT relaxed it:
P21/c; a 6.443, b 7.555, c 11.116, α 90.0, β 123.9, γ 90.0
Sr 4e 0.784 0.109 0.245
Mn 2d 0.500 0.000 0.500
Cl 4e 0.360 0.530 0.744
Cl 4e 0.714 0.802 0.056
Cl 4e 0.117 0.833 0.444
Sr has 8 Cl at 2.90–3.18 Å; Mn has 6 Cl at 2.47–2.56 Å.

The relaxation of Sr2MnCl6 on the coarser k-mesh, printed by the script:
step   energy/eV  volume/Å³  force/(eV/Å)  pressure/GPa  cycles
   1  -224.06003    464.344        0.0201        -0.766      21
   2  -224.09694    455.114        0.0201        -0.216      17
   3  -224.10728    449.288        0.0102         0.121      16

VASP's OSZICAR for Sr2MnCl6, on the final 4×3×3 k-mesh:
       N       E                     dE             d eps       ncg     rms          rms(c)
DAV:   1     0.184468119246E+04    0.18447E+04   -0.76505E+04  7904   0.170E+03
DAV:   2    -0.126101045273E+02   -0.18573E+04   -0.17583E+04 10132   0.669E+02
DAV:   3    -0.270294784928E+03   -0.25768E+03   -0.25257E+03 10272   0.285E+02
DAV:   4    -0.282500567720E+03   -0.12206E+02   -0.12107E+02 10312   0.529E+01
DAV:   5    -0.283095838185E+03   -0.59527E+00   -0.59042E+00 10104   0.138E+01
DAV:   6    -0.283145454557E+03   -0.49616E-01   -0.49237E-01  9728   0.278E+00    0.235E+01
DAV:   7    -0.226398152944E+03    0.56747E+02   -0.31185E+01  9456   0.574E+01    0.986E+00
DAV:   8    -0.224795231560E+03    0.16029E+01   -0.49652E+00 10048   0.219E+01    0.121E+01
DAV:   9    -0.224547166052E+03    0.24807E+00   -0.59364E-01  9864   0.547E+00    0.103E+01
DAV:  10    -0.224081103191E+03    0.46606E+00   -0.10788E+00  9640   0.817E+00    0.546E+00
DAV:  11    -0.224057700608E+03    0.23403E-01   -0.93450E-01  9384   0.438E+00    0.259E+00
DAV:  12    -0.224077896496E+03   -0.20196E-01   -0.63723E-02  9888   0.203E+00    0.237E+00
DAV:  13    -0.224091683479E+03   -0.13787E-01   -0.12311E-02  9800   0.108E+00    0.181E+00
DAV:  14    -0.224104901629E+03   -0.13218E-01   -0.43692E-02  8624   0.326E+00    0.106E+00
DAV:  15    -0.224106928016E+03   -0.20264E-02   -0.41004E-03  9912   0.362E-01    0.468E-01
DAV:  16    -0.224107462645E+03   -0.53463E-03   -0.18885E-03  9136   0.593E-01    0.352E-01
DAV:  17    -0.224107505843E+03   -0.43198E-04   -0.50531E-04  9976   0.216E-01    0.501E-01
DAV:  18    -0.224107503319E+03    0.25242E-05   -0.16617E-04  8104   0.572E-02    0.228E-01
DAV:  19    -0.224107489373E+03    0.13946E-04   -0.19593E-04  8480   0.544E-02    0.310E-02
DAV:  20    -0.224107483323E+03    0.60496E-05   -0.69809E-06  4648   0.265E-02    0.128E-02
DAV:  21    -0.224107496948E+03   -0.13624E-04   -0.19505E-06  4264   0.282E-02    0.826E-03
DAV:  22    -0.224107498636E+03   -0.16883E-05   -0.16377E-06  4080   0.243E-02
   1 F= -.22410750E+03 E0= -.22410750E+03  d E =-.114299E-55  mag=    10.0000

CoCl2, as DFT relaxed it:
R-3m; a 3.526, b 3.526, c 17.127, α 90.0, β 90.0, γ 120.0
Co 3a 0.000 0.000 0.000
Cl 6c 0.333 0.667 0.923
Co has 6 Cl at 2.43 Å.

The relaxation of CoCl2 on the coarser k-mesh, printed by the script:
step  energy/eV  volume/Å³  force/(eV/Å)  pressure/GPa  cycles
   1  -28.55787     69.748        0.0194        -1.039      22
   2  -28.56741     68.358        0.0415        -0.822      14
   3  -28.58964     65.044        0.0726        -0.465      14
   4  -28.60103     61.852        0.0735         0.123      15
   5   -28.6015     61.256        0.0209         0.114      13
   6  -28.60182     61.479        0.0038         0.051      12

VASP's OSZICAR for CoCl2, on the final 8×8×4 k-mesh:
       N       E                     dE             d eps       ncg     rms          rms(c)
DAV:   1     0.261633948782E+03    0.26163E+03   -0.17076E+04 12336   0.196E+03
DAV:   2    -0.190480326973E+02   -0.28068E+03   -0.26130E+03 11568   0.597E+02
DAV:   3    -0.400948611330E+02   -0.21047E+02   -0.20880E+02 11816   0.151E+02
DAV:   4    -0.407999326076E+02   -0.70507E+00   -0.70449E+00 10536   0.206E+01
DAV:   5    -0.408380341500E+02   -0.38102E-01   -0.38090E-01  9896   0.449E+00
DAV:   6    -0.408422207403E+02   -0.41866E-02   -0.41864E-02 11080   0.198E+00    0.178E+01
DAV:   7    -0.279911876938E+02    0.12851E+02   -0.20166E+01 10424   0.177E+02    0.523E+00
DAV:   8    -0.282651521497E+02   -0.27396E+00   -0.13142E+00 11808   0.160E+01    0.519E+00
DAV:   9    -0.284374746479E+02   -0.17232E+00   -0.46682E-01 10776   0.142E+01    0.397E+00
DAV:  10    -0.285376478831E+02   -0.10017E+00   -0.63217E-01 11232   0.216E+01    0.195E+00
DAV:  11    -0.285922363107E+02   -0.54588E-01   -0.97792E-02 11000   0.103E+01    0.104E+00
DAV:  12    -0.285974018996E+02   -0.51656E-02   -0.74755E-03 11800   0.244E+00    0.810E-01
DAV:  13    -0.286014750609E+02   -0.40732E-02   -0.16988E-02 10768   0.609E+00    0.187E-01
DAV:  14    -0.286018901358E+02   -0.41507E-03   -0.20728E-03 11632   0.157E+00    0.115E-01
DAV:  15    -0.286021226276E+02   -0.23249E-03   -0.84846E-04 11480   0.109E+00    0.516E-02
DAV:  16    -0.286021010125E+02    0.21615E-04   -0.80612E-05 11376   0.380E-01    0.256E-02
DAV:  17    -0.286020977399E+02    0.32726E-05   -0.12313E-05 11400   0.152E-01    0.996E-03
DAV:  18    -0.286021029061E+02   -0.51662E-05   -0.88009E-06 11008   0.103E-01    0.416E-03
DAV:  19    -0.286021020262E+02    0.87988E-06   -0.37022E-07  5608   0.280E-02
   1 F= -.28602102E+02 E0= -.28602102E+02  d E =-.178026E-13  mag=     3.0000

The lowest states of the two searches for Sr2EuCl6, in the potential:
group   atoms  Å³/atom  meV/atom
C2/m       27    27.63       0.0
P-3m1      18    27.63       0.1
P-3m1      18    27.63       0.1
P4/nmm     18    27.63       0.4
Immm       27    27.63       0.5
Cm         27    27.63       1.1
Cm         27    27.63       1.1
Pmmn       18    27.64       1.3
Pmmn       18    27.64       1.3
P-3m1      18    27.63       1.4
P-3m1      18    27.64       1.4
C2/m       27    27.64       1.4

The lowest of them:
C2/m; a 6.921, b 6.921, c 31.336, α 90.0, β 96.3, γ 90.0
Sr 4i 0.723 0.000 0.444
Sr 4i 0.168 0.000 0.333
Sr 4i 0.613 0.000 0.222
Eu 4i 0.056 0.000 0.111
Eu 2b 0.500 0.000 0.000
Cl 8j 0.446 0.750 0.389
Cl 8j 0.390 0.250 0.277
Cl 4h 0.500 0.250 0.500
Cl 8j 0.666 0.750 0.834
Cl 8j 0.278 0.250 0.055
Sr has 8 Cl at 2.99–3.00 Å; Eu has 8 Cl at 2.99–3.00 Å.

The lowest states of the two searches for SrEuCl4, in the potential:
group   atoms  Å³/atom  meV/atom
P21        24    27.59       0.0
C2/m       24    27.59       0.0
P21/m      24    24.86       0.4
P21/m      24    24.86       0.4
Pmc21      24    24.86       0.5
Pc         24    24.86       0.5
R-3m       12    27.60       0.6
Pmn21      24    24.86       1.1
Pmn21      24    24.86       1.1
C2/m       24    27.60       1.1
C2/m       24    27.60       1.1
P4/nmm     12    27.60       1.1

The lowest of them:
P21; a 4.892, b 4.891, c 27.673, α 90.0, β 90.0, γ 90.0
Sr 2a 0.752 0.000 0.812
Sr 2a 0.251 0.499 0.937
Eu 2a 0.251 0.501 0.687
Eu 2a 0.250 0.502 0.438
Cl 2a 0.250 0.002 0.500
Cl 2a 0.750 0.502 0.625
Cl 2a 0.251 0.001 0.749
Cl 2a 0.751 0.501 0.749
Cl 2a 0.250 0.002 0.625
Cl 2a 0.250 0.999 0.000
Cl 2a 0.748 0.499 0.125
Cl 2a 0.248 0.999 0.125
Sr has 8 Cl at 2.99–3.00 Å; Eu has 8 Cl at 2.99 Å.

The lowest states of the two searches for Sr2EuCoCl8, in the potential:
group  atoms  Å³/atom  meV/atom
P4bm      24    26.18       0.0
P4bm      24    26.18       0.0
P4/n      24    26.19       1.0
P4/n      24    26.19       1.0
P422      24    26.19       1.0
Cm        24    26.58       1.4
P2        24    26.19       1.6
P2        24    26.19       1.6
P1        24    24.52       1.7
P1        24    24.52       1.7
P1        24    24.52       1.8
P1        24    24.52       1.8

The lowest of them:
P4bm; a 6.915, b 6.915, c 13.137, α 90.0, β 90.0, γ 90.0
Sr 2a 0.000 0.000 0.138
Sr 2b 0.500 0.000 0.876
Eu 2a 0.500 0.500 0.613
Co 2b 0.500 0.000 0.376
Cl 4c 0.742 0.758 0.007
Cl 4c 0.824 0.676 0.260
Cl 4c 0.259 0.759 0.743
Cl 4c 0.824 0.324 0.492
Sr has 8 Cl at 2.93–3.08 Å; Eu has 8 Cl at 2.98–3.01 Å; Co has 4 Cl at 2.30 Å.

The lowest states of the two searches for Sr2MnCl6, in the potential:
group  atoms  Å³/atom  meV/atom
P21/c     18    24.95       0.0
P21/c     18    24.95       0.0
P21/c     18    24.71      12.5
Ccce      18    26.31      14.6
Ccce      18    26.31      14.6
C2/c      18    25.98      14.9
C2/c      18    25.98      14.9
P-1       18    26.41      15.3
P-1       18    26.31      16.4
P-1       18    26.31      16.4
Pc        18    25.95      17.6
P-1       18    26.44      17.6

The lowest of them:
P21/c; a 6.462, b 7.537, c 11.106, α 90.0, β 123.9, γ 90.0
Sr 4e 0.217 0.609 0.755
Mn 2b 0.500 0.000 0.000
Cl 4e 0.285 0.302 0.942
Cl 4e 0.117 0.834 0.943
Cl 4e 0.638 0.468 0.756
Sr has 8 Cl at 2.89–3.18 Å; Mn has 6 Cl at 2.47–2.56 Å.
